# The study of a defect for S2: LiAgH2O2

Its self-consistent runs, the preliminary ones and those for corrections included. Energies and band edges depend on the cutoff and k-points, and different programs and functionals share no zero. A gap that is reported also takes in k-points off these meshes
| Program | Functional | Cutoff (eV) | Cell | Å³/atom | k-points | Energy (eV) | Band edges on its mesh (eV) | Pressure (GPa) | Largest force (eV/Å) |
| --- | --- | --- | --- | --- | --- | --- | --- | --- | --- |
| Our DFT code | r2scan+rvv10 | 500 | Li4Ag4O8H8 | 9.223 | 18 | −35909.15828 | 6.1913 8.2021 | −0.217 | 0.0415 |
| Our DFT code | r2scan+rvv10 | 500 | Li4Ag4O8H8 | 9.197 | 18 | −35909.16143 | 6.2379 8.2318 | −0.001 | 0.0038 |
| Our DFT code | r2scan+rvv10 | 500 | Li4Ag4O8H8 | 9.197 | 63 | −35909.16136 | 6.2379 8.2318 | −0.001 | 0.0037 |
| Our DFT code | r2scan (the frozen core as stored) | 500 | Li4Ag4O8H8 | 9.197 | 18 | −35919.15344 | 6.2464 8.2759 | 1.050 | 0.0672 |
| Our DFT code | r2scan (the frozen core as stored) | 500 | Li4Ag4O8H8 | 9.197 | 63 | −35919.15337 | 6.2464 8.2759 | 1.050 | 0.0672 |
| Our DFT code | r2scan (the frozen core as stored) | 500 | Li4Ag4O8H8 | 9.197 | 63 | −35919.15337 | 6.2464 8.2759 |  |  |
| Our DFT code | hse06 (the frozen core as stored) | 500 | Li4Ag4O8H8 | 9.197 | 20 | −35864.85644 | 5.5719 8.6031 |  |  |
| Our DFT code | r2scan (the frozen core as stored) | 500 | Li4Ag4O8H8 | 9.197 | 32 | −35919.15339 | 6.2695 8.2759 | 1.050 | 0.0672 |
| VASP | r2scan | 420 | Li4Ag4O8H8 | 9.197 | 32 | −197.79919 |  | −0.850 | 0.1471 |
| VASP | r2scan+rvv10 | 420 | Li4Ag4O8H8 | 9.197 | 32 | −194.53557 |  | −1.871 | 0.2107 |
| Our DFT code | r2scan | 500 | Li4Ag4O8H8 | 9.197 | 18 | −35919.14747 | 6.2494 8.2782 | 1.071 | 0.0638 |
| Our DFT code | r2scan | 500 | Li4Ag4O8H8 | 9.197 | 63 | −35919.14739 | 6.2494 8.2782 | 1.071 | 0.0637 |
| Our DFT code | r2scan | 500 | Li4Ag4O8H8 | 9.197 | 18 | −35919.14747 | 6.2494 8.2782 |  |  |
| Our DFT code | r2scan | 500 | Li4Ag4O8H8 | 9.197 | 26 | −35919.14732 | 6.2494 8.2782 |  |  |
| VASP | r2scan+rvv10 | 420 | Ag1 | 17.278 | 104 | −21.03347 |  | −1.804 | 0.0000 |
| VASP | r2scan+rvv10 | 420 | H2 | 764.940 | 1 | −6.80923 |  | −0.011 | 0.0265 |
| VASP | r2scan+rvv10 | 420 | Li1 | 21.007 | 104 | −2.31585 |  | 0.018 | 0.0000 |
| VASP | r2scan+rvv10 | 420 | Mg2 | 22.578 | 105 | −8.04282 |  | −0.419 | 0.0000 |
| Our DFT code | r2scan+rvv10 (spin) | 500 | Li2Ag6O4 | 13.992 | 17 | −48293.89851 | 10.9695 11.9750 | −1.562 | 0.0301 |
| Our DFT code | r2scan+rvv10 | 500 | Li2Ag6O4 | 13.711 | 11 | −48293.91221 | 11.3297 12.3473 | 0.026 | 0.0056 |
| Our DFT code | r2scan+rvv10 | 500 | Li2Ag6O4 | 13.711 | 48 | −48293.91682 | 11.3285 12.3461 | −0.003 | 0.0030 |
| Our DFT code | r2scan+rvv10 (spin) | 500 | Li2H6O4 | 7.733 | 55 | −2784.65616 | −0.4592 4.8031 | −1.705 | 0.0691 |
| Our DFT code | r2scan+rvv10 | 500 | Li2H6O4 | 7.343 | 37 | −2784.68746 | −0.2023 5.3076 | −0.013 | 0.0153 |
| Our DFT code | r2scan+rvv10 | 500 | Li2H6O4 | 7.323 | 38 | −2784.68794 | −0.1770 5.3401 | −0.004 | 0.0010 |
| Our DFT code | r2scan+rvv10 | 500 | Li2H6O4 | 7.323 | 251 | −2784.68794 | −0.1386 5.3401 | −0.004 | 0.0009 |
| Our DFT code | r2scan+rvv10 (spin) | 500 | Ag4O4 | 13.552 | 28 | −32672.83691 | 11.3454 11.5753 | −1.983 | 0.1162 |
| Our DFT code | r2scan+rvv10 | 500 | Ag4O4 | 13.181 | 28 | −32672.85927 | 11.8942 12.1089 | 0.150 | 0.0118 |
| Our DFT code | r2scan+rvv10 | 500 | Ag4O4 | 13.181 | 118 | −32672.85631 | 11.8953 12.0524 | 0.158 | 0.0086 |
| Our DFT code | r2scan+rvv10 | 500 | Ag4O4 | 13.181 | 100 | −32672.85623 | 11.8953 12.0348 | 0.158 | 0.0086 |
| Our DFT code | r2scan+rvv10 (spin) | 420 | Ag4O4 | 13.181 | 39 | −32672.49064 |  | 1.102 | 0.3956 |
| Our DFT code | r2scan+rvv10 | 420 | Ag4O4 | 13.181 | 39 | −32672.82127 | 11.8958 12.1130 | 0.184 | 0.0079 |
| Our DFT code | r2scan+rvv10 (spin) | 500 | Ag6O2 | 15.246 | 18 | −46745.63248 |  | −2.046 | 0.0699 |
| Our DFT code | r2scan+rvv10 | 500 | Ag6O2 | 15.000 | 24 | −46745.63729 |  | −0.164 | 0.0434 |
| Our DFT code | r2scan+rvv10 (spin) | 420 | Ag6O2 | 15.000 | 44 | −46745.60843 |  | −0.212 | 0.0472 |
| Our DFT code | r2scan+rvv10 | 420 | Ag6O2 | 15.000 | 44 | −46745.60843 |  | −0.211 | 0.0468 |
| Our DFT code | r2scan+rvv10 | 500 | Ag6O2 | 15.000 | 116 | −46745.64350 |  | −0.209 | 0.0472 |
| Our DFT code | r2scan+rvv10 (spin) | 420 | Ag6O2 | 15.000 | 44 | −46745.17717 |  | 0.146 | 0.0504 |
| Our DFT code | r2scan+rvv10 (spin) | 500 | Li8H8O8 | 7.588 | 12 | −6332.70114 | 0.7328 6.0763 | −0.350 | 0.0334 |
| Our DFT code | r2scan+rvv10 | 500 | Li8H8O8 | 7.533 | 9 | −6332.70438 | 0.7669 6.1568 | −0.064 | 0.0091 |
| Our DFT code | r2scan+rvv10 | 500 | Li8H8O8 | 7.533 | 30 | −6332.70433 | 0.7669 6.1569 | −0.063 | 0.0091 |
| Our DFT code | r2scan+rvv10 (spin) | 500 | Mg1H2O2 | 7.979 | 32 | −3098.59124 | 2.9299 8.0731 | −0.371 | 0.0786 |
| Our DFT code | r2scan+rvv10 | 500 | Mg1H2O2 | 7.855 | 31 | −3098.59345 | 3.0885 8.3296 | 0.077 | 0.0103 |
| Our DFT code | r2scan+rvv10 | 500 | Mg1H2O2 | 7.848 | 31 | −3098.59350 | 3.0968 8.3464 | −0.012 | 0.0005 |
| Our DFT code | r2scan+rvv10 | 500 | Mg1H2O2 | 7.848 | 127 | −3098.59352 | 3.0968 8.3464 | −0.013 | 0.0005 |

Its other runs
| Program | Run | Functional | Cutoff or basis | Atoms | k-mesh | Charge | Energy (eV) | Levels round the gap (eV) |
| --- | --- | --- | --- | --- | --- | --- | --- | --- |
| VASP | supercell | pbesol | 420 eV | 96 | one point |  | −461.46483 | 2.500 2.527 4.775 5.022 |
| VASP | supercell | pbesol | 420 eV | 96 | one point | +1 | −465.65270 | 2.562 2.636 4.765 5.037 |
| VASP | supercell | pbesol | 420 eV | 96 | one point | -1 | −456.83084 | 2.531 3.844 4.740 4.877 |
| VASP | supercell | pbesol | 420 eV | 96 | one point | -1 | −456.83144 | 2.531 3.845 4.736 4.873 |
| VASP | supercell | pbesol | 420 eV | 96 | one point | -1 | −456.83096 | 2.531 3.850 4.742 4.878 |
| VASP | supercell | pbesol | 420 eV | 96 | one point | -1 | −456.81164 | 2.531 3.854 4.734 4.896 |
| VASP | supercell | pbesol | 420 eV | 96 | one point | -1 | −456.83033 | 2.528 3.848 4.738 4.874 |
| VASP | supercell | pbesol | 420 eV | 96 | one point |  | −461.00886 | 2.579 4.392 4.857 4.971; 2.552 2.591 4.543 4.897 |
| VASP | supercell | pbesol | 420 eV | 96 | one point |  | −461.00813 | 2.577 4.397 4.855 4.966; 2.551 2.589 4.546 4.897 |
| VASP | supercell | pbesol | 420 eV | 96 | one point |  | −461.01034 | 2.577 4.396 4.855 4.970; 2.553 2.590 4.546 4.896 |
| VASP | supercell | r2scan+rvv10 | 420 eV | 96 | one point |  | −777.98411 | 2.206 2.243 4.844 5.083 |
| VASP | supercell | r2scan+rvv10 | 420 eV | 96 | one point | +1 | −784.26955 | 2.279 2.366 4.840 5.105 |
| VASP | supercell | r2scan+rvv10 | 420 eV | 96 | one point | -1 | −775.35482 | 2.258 3.838 4.810 4.938 |
| VASP | supercell | r2scan+rvv10 | 420 eV | 96 | one point |  | −779.60767 | 2.298 4.341 4.907 5.012; 2.280 2.317 4.634 4.972 |
